# A shear to the peak of the stress for S1: Ba2Ge3Br16

Its self-consistent runs, the preliminary ones and those for corrections included. Energies and band edges depend on the cutoff and k-points, and different programs and functionals share no zero. A gap that is reported also takes in k-points off these meshes
| Program | Functional | Cutoff (eV) | Cell | Å³/atom | k-points | Energy (eV) | Band edges on its mesh (eV) | Pressure (GPa) | Largest force (eV/Å) |
| --- | --- | --- | --- | --- | --- | --- | --- | --- | --- |
| Our DFT code | r2scan+rvv10 | 500 | Ba4Ge6Br32 | 35.489 | 5 | −139035.55883 | 1.6224 4.2762 | −0.002 | 0.0023 |
| Our DFT code | r2scan+rvv10 | 500 | Ba4Ge6Br32 | 35.489 | 18 | −139035.55918 | 1.6223 4.2762 | −0.002 | 0.0023 |
| Our DFT code | r2scan+rvv10 | 500 | Ba4Ge6Br32 | 35.489 | 7 | −139035.55689 | 1.6249 4.2763 | −0.001 | 0.0012 |
| Our DFT code | r2scan+rvv10 | 500 | Ba4Ge6Br32 | 35.844 | 7 | −139035.54916 | 1.5289 4.2018 | −0.098 | 0.0005 |
| Our DFT code | r2scan+rvv10 | 500 | Ba4Ge6Br32 | 35.844 | 7 | −139035.54828 | 1.5359 4.1916 | −0.113 | 0.0004 |
| Our DFT code | r2scan+rvv10 | 500 | Ba4Ge6Br32 | 35.844 | 7 | −139035.54974 | 1.5381 4.1952 | −0.090 | 0.0011 |
| Our DFT code | r2scan+rvv10 | 500 | Ba4Ge6Br32 | 35.489 | 7 | −139035.55321 | 1.6271 4.2775 | 0.001 | 0.0010 |
| Our DFT code | r2scan+rvv10 | 500 | Ba4Ge6Br32 | 35.489 | 7 | −139035.55436 | 1.6091 4.2799 | 0.009 | 0.0003 |
| Our DFT code | r2scan+rvv10 | 500 | Ba4Ge6Br32 | 35.490 | 7 | −139035.55699 | 1.6227 4.2766 | −0.000 | 0.0003 |
| Our DFT code | r2scan+rvv10 | 500 | Ba4Ge6Br32 | 35.492 | 7 | −139035.52368 | 1.6320 4.2819 | 0.021 | 0.0008 |
| Our DFT code | r2scan+rvv10 | 500 | Ba4Ge6Br32 | 35.577 | 7 | −139035.52406 | 1.6092 4.2628 | −0.001 | 0.0012 |
| Our DFT code | r2scan+rvv10 | 500 | Ba4Ge6Br32 | 35.694 | 7 | −139035.41910 | 1.6117 4.2468 | 0.019 | 0.0002 |
| Our DFT code | r2scan+rvv10 | 500 | Ba4Ge6Br32 | 35.770 | 7 | −139035.41996 | 1.5919 4.2304 | 0.002 | 0.0004 |
| Our DFT code | r2scan+rvv10 | 500 | Ba4Ge6Br32 | 35.962 | 7 | −139035.26148 | 1.5935 4.1871 | 0.014 | 0.0006 |
| Our DFT code | r2scan+rvv10 | 500 | Ba4Ge6Br32 | 36.028 | 7 | −139035.26283 | 1.5756 4.1736 | 0.004 | 0.0004 |
| Our DFT code | r2scan+rvv10 | 500 | Ba4Ge6Br32 | 36.047 | 7 | −139035.26300 | 1.5702 4.1697 | 0.001 | 0.0006 |
| Our DFT code | r2scan+rvv10 | 500 | Ba4Ge6Br32 | 36.323 | 7 | −139035.08228 | 1.5515 4.0978 | 0.016 | 0.0002 |
| Our DFT code | r2scan+rvv10 | 500 | Ba4Ge6Br32 | 36.401 | 7 | −139035.08413 | 1.5288 4.0814 | 0.003 | 0.0005 |
| Our DFT code | r2scan+rvv10 | 500 | Ba4Ge6Br32 | 36.418 | 7 | −139035.08447 | 1.5243 4.0777 | −0.001 | 0.0006 |
| Our DFT code | r2scan+rvv10 | 500 | Ba4Ge6Br32 | 36.788 | 7 | −139035.41341 | 1.3117 4.0177 | −0.207 | 0.0006 |
| Our DFT code | r2scan+rvv10 | 500 | Ba4Ge6Br32 | 35.688 | 7 | −139035.50064 | 1.5820 4.2424 | −0.014 | 0.0003 |
| Our DFT code | r2scan+rvv10 | 500 | Ba4Ge6Br32 | 35.584 | 7 | −139035.50504 | 1.6170 4.2669 | 0.008 | 0.0011 |
| Our DFT code | r2scan+rvv10 | 500 | Ba4Ge6Br32 | 35.625 | 7 | −139035.50549 | 1.6054 4.2573 | −0.003 | 0.0019 |
| Our DFT code | r2scan+rvv10 | 500 | Ba4Ge6Br32 | 36.233 | 7 | −139035.17526 | 1.5483 4.1232 | −0.005 | 0.0002 |
| Our DFT code | r2scan+rvv10 | 500 | Ba4Ge6Br32 | 36.211 | 7 | −139035.17517 | 1.5542 4.1280 | −0.001 | 0.0009 |
| Our DFT code | r2scan+rvv10 | 500 | Ba4Ge6Br32 | 36.603 | 7 | −139035.46249 | 1.3439 4.0511 | −0.200 | 0.0008 |
| Our DFT code | r2scan+rvv10 | 500 | Ba4Ge6Br32 | 35.559 | 7 | −139035.53631 | 1.6053 4.2654 | −0.002 | 0.0015 |
| Our DFT code | r2scan+rvv10 | 500 | Ba4Ge6Br32 | 35.515 | 7 | −139035.53955 | 1.6234 4.2758 | 0.005 | 0.0012 |
| Our DFT code | r2scan+rvv10 | 500 | Ba4Ge6Br32 | 35.542 | 7 | −139035.53972 | 1.6143 4.2703 | −0.001 | 0.0006 |
| Our DFT code | r2scan+rvv10 | 500 | Ba4Ge6Br32 | 36.314 | 7 | −139035.13016 | 1.5398 4.1025 | −0.003 | 0.0003 |
| Our DFT code | r2scan+rvv10 | 500 | Ba4Ge6Br32 | 36.522 | 7 | −139035.48164 | 1.3577 4.0659 | −0.194 | 0.0004 |
| Our DFT code | r2scan+rvv10 | 500 | Ba4Ge6Br32 | 35.514 | 7 | −139035.54774 | 1.6134 4.2732 | 0.003 | 0.0008 |
| Our DFT code | r2scan+rvv10 | 500 | Ba4Ge6Br32 | 35.492 | 7 | −139035.55038 | 1.6260 4.2782 | 0.004 | 0.0017 |
| Our DFT code | r2scan+rvv10 | 500 | Ba4Ge6Br32 | 35.513 | 7 | −139035.55045 | 1.6193 4.2740 | −0.001 | 0.0010 |
